# Powder patterns and thermal motion: Sn2B2OF8, polymorph S2

DFT here is VASP in r²SCAN+rVV10.

The nominal charges in Sn2B2OF8 are Sn +2, B +3, O -2 and F -1.

Conventional cell of polymorph S2 at 300 K, from DFT's static cell and the learned potential's expansion by zero-point and thermal motion together
| Space group | a (Å) | b | c | α (°) | β | γ |
| --- | --- | --- | --- | --- | --- | --- |
| P-1 | 4.766 | 6.563 | 11.476 | 85.0 | 85.9 | 83.1 |

Its highest X-ray peaks from 2θ = 3.1° to 70°, simulated for a wavelength of 1.5406 Å and lines 0.12° wide, each given by the reflection that adds the most at its top, and how far the learned potential's own cell would shift that
| h k l | d (Å) | 2θ (°) | Peak's height (highest = 100) | Shift in 2θ (°) |
| --- | --- | --- | --- | --- |
| 0 1 −1 | 5.462 | 16.21 | 99 | 0.04 |
| 1 0 −1 | 4.273 | 20.77 | 49 | −0.36 |
| 1 1 2 | 3.471 | 25.64 | 100 | −0.79 |
| 1 1 −2 | 3.152 | 28.29 | 43 | −0.44 |
| −1 1 2 | 3.058 | 29.18 | 75 | −0.26 |
| 0 0 4 | 2.853 | 31.33 | 62 | −0.39 |

Mean square displacements in S2 at 300 K, in the learned potential (Å²)
| B | O | F | Sn |
| --- | --- | --- | --- |
| 0.0194 | 0.0208 | 0.0285 | 0.0204 |

Limits and warnings
Texture, absorption, anomalous scattering and diffuse scattering are left out.
Neutrons are strongly absorbed by natural B, and that absorption is left out.
With the force constants interpolated between the supercell's own wave vectors, S2 has imaginary modes down to 0.36i THz, which are left out of any sum that meets them. At q = (−1/10, 0, −1/10) in the conventional cell's reciprocal axes, interpolation gives 0.36i THz, and a supercell that holds that wave vector gives 0.28 THz. So that mode is an artefact of the interpolation. False softness tends to overstate the atoms' thermal motion, and makes other values that hang on the lowest modes less sure.
In S2 51% of the rms force at 600 K isn't harmonic, so its values at that temperature and above are rough.
For F in S2 40% of the rms force isn't harmonic at 300 K, so that element's motion is rough from there.
No separate long-range electric term is added to the phonons, so the splitting of longitudinal from transverse optical modes is missing at Γ and rough near it.
